# Excerpts of the DFT runs: VBSO3

Calculated with VASP (r²SCAN+rVV10).

The nominal charges in VBSO3 are V +5, B +3, S -2 and O -2.

VASP, the last line of OSZICAR for every state that had DFT:
polymorph S2, state S2, 24 atoms: 1 F= -.24408732E+03 E0= -.24408717E+03  d E =-.304949E-03  mag=     6.0000
    E0 / atoms = -244.08717 / 24 = -10.17030 eV
polymorph S2, state S1, 24 atoms: 1 F= -.24408300E+03 E0= -.24408300E+03  d E =-.117283E-14  mag=     6.0000
    E0 / atoms = -244.08300 / 24 = -10.17013 eV
polymorph S9, state S9, 48 atoms: 1 F= -.48780674E+03 E0= -.48780674E+03  d E =-.631303E-24  mag=    11.9999
    E0 / atoms = -487.80674 / 48 = -10.16264 eV
polymorph S11, state S11, 48 atoms: 1 F= -.48774384E+03 E0= -.48774384E+03  d E =-.119517E-11  mag=    12.0000
    E0 / atoms = -487.74384 / 48 = -10.16133 eV
polymorph S13, state S13, 48 atoms: 1 F= -.48773411E+03 E0= -.48773384E+03  d E =-.528255E-03  mag=    12.0000
    E0 / atoms = -487.73384 / 48 = -10.16112 eV
polymorph S12, state S12, 48 atoms: 1 F= -.48772775E+03 E0= -.48772775E+03  d E =-.278126E-20  mag=    12.0000
    E0 / atoms = -487.72775 / 48 = -10.16099 eV
polymorph S53, state S53, 48 atoms: 1 F= -.48725634E+03 E0= -.48725634E+03  d E =-.253032E-07  mag=    12.0000
    E0 / atoms = -487.25634 / 48 = -10.15117 eV
polymorph S40, state S40, 48 atoms: 1 F= -.48720614E+03 E0= -.48720614E+03  d E =-.834717E-26  mag=    12.0002
    E0 / atoms = -487.20614 / 48 = -10.15013 eV
polymorph S15, state S15, 48 atoms: 1 F= -.48712292E+03 E0= -.48712292E+03  d E =-.790551E-05  mag=     7.9994
    E0 / atoms = -487.12292 / 48 = -10.14839 eV
polymorph S14, state S14, 48 atoms: 1 F= -.48634966E+03 E0= -.48634966E+03  d E =-.540683E-05  mag=     7.9993
    E0 / atoms = -486.34966 / 48 = -10.13228 eV
polymorph S35, state S35, 24 atoms: 1 F= -.24307396E+03 E0= -.24307396E+03  d E =-.249087E-19  mag=     8.0000
    E0 / atoms = -243.07396 / 24 = -10.12808 eV
polymorph S65, state S65, 24 atoms: 1 F= -.24303468E+03 E0= -.24303468E+03  d E =-.556720E-07  mag=     4.0000
    E0 / atoms = -243.03468 / 24 = -10.12645 eV
polymorph S52, state S52, 24 atoms: 1 F= -.24270678E+03 E0= -.24270678E+03  d E =-.536171E-06  mag=     4.0001
    E0 / atoms = -242.70678 / 24 = -10.11278 eV
polymorph S57, state S57, 24 atoms: 1 F= -.24180100E+03 E0= -.24180100E+03  d E =-.182224E-05
    E0 / atoms = -241.80100 / 24 = -10.07504 eV

VASP's OSZICAR for state S2:
       N       E                     dE             d eps       ncg     rms          rms(c)
DAV:   1     0.350931995337E+04    0.35093E+04   -0.75610E+04 37080   0.182E+03
DAV:   2     0.437498806857E+03   -0.30718E+04   -0.29037E+04 50904   0.104E+03
DAV:   3    -0.225362129993E+03   -0.66286E+03   -0.61385E+03 62380   0.520E+02
DAV:   4    -0.336436735357E+03   -0.11107E+03   -0.10645E+03 65872   0.278E+02
DAV:   5    -0.348898297192E+03   -0.12462E+02   -0.11935E+02 64592   0.735E+01
DAV:   6    -0.350581920951E+03   -0.16836E+01   -0.16098E+01 65704   0.301E+01    0.515E+01
DAV:   7    -0.246131190816E+03    0.10445E+03   -0.49874E+01 62008   0.881E+01    0.214E+01
DAV:   8    -0.243784982574E+03    0.23462E+01   -0.24389E+01 63272   0.374E+01    0.174E+01
DAV:   9    -0.243822283435E+03   -0.37301E-01   -0.54763E+00 64948   0.209E+01    0.152E+01
DAV:  10    -0.243634492629E+03    0.18779E+00   -0.31662E+00 64984   0.139E+01    0.118E+01
DAV:  11    -0.243944093473E+03   -0.30960E+00   -0.20413E+00 63992   0.103E+01    0.717E+00
DAV:  12    -0.243986523741E+03   -0.42430E-01   -0.73973E-01 66832   0.109E+01    0.332E+00
DAV:  13    -0.244014954882E+03   -0.28431E-01   -0.13492E-01 64632   0.340E+00    0.190E+00
DAV:  14    -0.244055430412E+03   -0.40476E-01   -0.12081E-01 63032   0.336E+00    0.133E+00
DAV:  15    -0.244064646469E+03   -0.92161E-02   -0.31242E-02 64984   0.126E+00    0.114E+00
DAV:  16    -0.244073074801E+03   -0.84283E-02   -0.33638E-02 65488   0.131E+00    0.972E-01
DAV:  17    -0.244082776555E+03   -0.97018E-02   -0.90581E-02 64072   0.184E+00    0.830E-01
DAV:  18    -0.244083633841E+03   -0.85729E-03   -0.18774E-02 65664   0.149E+00    0.476E-01
DAV:  19    -0.244085715991E+03   -0.20821E-02   -0.24700E-02 63448   0.116E+00    0.244E-01
DAV:  20    -0.244086769508E+03   -0.10535E-02   -0.27743E-03 64352   0.498E-01    0.135E-01
DAV:  21    -0.244087058098E+03   -0.28859E-03   -0.73887E-04 64448   0.206E-01    0.857E-02
DAV:  22    -0.244087162429E+03   -0.10433E-03   -0.87519E-04 57336   0.200E-01    0.433E-02
DAV:  23    -0.244087237926E+03   -0.75497E-04   -0.57320E-04 48872   0.128E-01    0.334E-02
DAV:  24    -0.244087283972E+03   -0.46046E-04   -0.42290E-04 45488   0.109E-01    0.251E-02
DAV:  25    -0.244087304486E+03   -0.20514E-04   -0.23345E-04 37880   0.841E-02    0.184E-02
DAV:  26    -0.244087313347E+03   -0.88618E-05   -0.36765E-04 43968   0.102E-01    0.979E-03
DAV:  27    -0.244087321509E+03   -0.81621E-05   -0.47743E-05 38240   0.531E-02    0.511E-03
DAV:  28    -0.244087322432E+03   -0.92256E-06   -0.73593E-06 23208   0.350E-02
   1 F= -.24408732E+03 E0= -.24408717E+03  d E =-.304949E-03  mag=     6.0000

VASP's OUTCAR for state S2, positions and forces, with the atoms in the order B B B B O O O O O O O O O O O O S S S S V V V V:
 POSITION                                       TOTAL-FORCE (eV/Angst)
 -----------------------------------------------------------------------------------
      4.00535      4.41533      1.20812        -0.005138     -0.000661     -0.003447
     -1.99189      3.54604      6.69462         0.006566      0.008840      0.003658
     -1.84725      0.90794      6.98489         0.005138      0.000661      0.003447
      4.14999      1.77722      1.49839        -0.006566     -0.008840     -0.003658
      3.04821      0.11084      6.79112        -0.005487     -0.000996      0.004400
     -0.94575      4.31401      7.24961        -0.003379      0.003953     -0.000902
     -0.89011      5.21243      1.40189         0.005487      0.000996     -0.004400
      1.10662      2.23016      6.86572         0.003725     -0.012794      0.014754
      3.10385      1.00926      0.94340         0.003379     -0.003953      0.000902
      4.01448      3.12154      1.61997        -0.004729      0.006688      0.002950
      2.90275      4.89004      0.53627        -0.000281      0.006041     -0.005485
     -0.71235      1.16564      1.90247         0.009143     -0.005593      0.003014
     -0.74465      0.43323      7.65674         0.000281     -0.006041      0.005485
      1.05148      3.09311      1.32729        -0.003725      0.012794     -0.014754
      2.87046      4.15763      6.29055        -0.009143      0.005593     -0.003014
     -1.85638      2.20172      6.57304         0.004729     -0.006688     -0.002950
      1.88595      1.32591      3.79670        -0.003767      0.030988      0.001045
      1.52841      5.20270      3.47731        -0.012462      0.005955     -0.011145
      0.27216      3.99736      4.39631         0.003767     -0.030988     -0.001045
      0.62970      0.12057      4.71571         0.012462     -0.005955      0.011145
      1.07510      1.27818      1.49056        -0.001450      0.007233      0.011815
      1.10196      0.53180      7.05374        -0.013969      0.019842     -0.023853
      1.08300      4.04509      6.70246         0.001450     -0.007233     -0.011815
      1.05614      4.79147      1.13928         0.013969     -0.019842      0.023853
 -----------------------------------------------------------------------------------
    total drift:                                0.000000      0.000000     -0.000000
